# A shear to the peak of the stress for S1: ZrBClO3

Its self-consistent runs. A gap that is reported also takes in k-points off these meshes
| Program | Functional | Cutoff (eV) | Cell | Å³/atom | k-points | Energy (eV) | Band edges on its mesh (eV) | Pressure (GPa) | Largest force (eV/Å) |
| --- | --- | --- | --- | --- | --- | --- | --- | --- | --- |
| Our DFT code | r2scan+rvv10 | 500 | Zr4B4O12Cl4 | 14.894 | 18 | −28589.42874 | 3.8800 8.1571 | 0.023 | 0.0010 |
| Our DFT code | r2scan+rvv10 | 500 | Zr4B4O12Cl4 | 15.043 | 18 | −28589.41386 | 3.7665 8.0305 | −0.345 | 0.0022 |
| Our DFT code | r2scan+rvv10 | 500 | Zr4B4O12Cl4 | 15.043 | 18 | −28589.39951 | 3.7445 8.0411 | −1.093 | 0.0011 |
| Our DFT code | r2scan+rvv10 | 500 | Zr4B4O12Cl4 | 15.043 | 18 | −28589.41590 | 3.7654 8.0305 | −0.337 | 0.0024 |
| Our DFT code | r2scan+rvv10 | 500 | Zr4B4O12Cl4 | 14.887 | 18 | −28589.42886 | 3.8848 8.1637 | −0.003 | 0.0002 |
| Our DFT code | r2scan+rvv10 | 500 | Zr4B4O12Cl4 | 14.887 | 18 | −28589.42887 | 3.8851 8.1641 | 0.002 | 0.0007 |
| Our DFT code | r2scan+rvv10 | 500 | Zr4B4O12Cl4 | 14.864 | 18 | −28589.40337 | 3.8974 8.1762 | 0.062 | 0.0011 |
| Our DFT code | r2scan+rvv10 | 500 | Zr4B4O12Cl4 | 14.940 | 18 | −28589.40442 | 3.8430 8.1097 | 0.214 | 0.0019 |
| Our DFT code | r2scan+rvv10 | 500 | Zr4B4O12Cl4 | 14.928 | 18 | −28589.40574 | 3.8494 8.1216 | 0.081 | 0.0010 |
| Our DFT code | r2scan+rvv10 | 500 | Zr4B4O12Cl4 | 14.937 | 18 | −28589.40580 | 3.8418 8.1140 | 0.038 | 0.0019 |
| Our DFT code | r2scan+rvv10 | 500 | Zr4B4O12Cl4 | 14.947 | 18 | −28589.40587 | 3.8331 8.1054 | 0.011 | 0.0004 |
| Our DFT code | r2scan+rvv10 | 500 | Zr4B4O12Cl4 | 14.953 | 18 | −28589.40591 | 3.8280 8.0998 | −0.010 | 0.0011 |
| Our DFT code | r2scan+rvv10 | 500 | Zr4B4O12Cl4 | 14.950 | 18 | −28589.40589 | 3.8303 8.1024 | 0.005 | 0.0016 |
| Our DFT code | r2scan+rvv10 | 500 | Zr4B4O12Cl4 | 14.952 | 18 | −28589.40590 | 3.8296 8.1013 | −0.005 | 0.0018 |
| Our DFT code | r2scan+rvv10 | 500 | Zr4B4O12Cl4 | 14.951 | 18 | −28589.40590 | 3.8299 8.1018 | −0.001 | 0.0016 |
| Our DFT code | r2scan+rvv10 | 500 | Zr4B4O12Cl4 | 15.036 | 18 | −28589.34003 | 3.7557 8.0232 | 0.003 | 0.0011 |
| Our DFT code | r2scan+rvv10 | 500 | Zr4B4O12Cl4 | 15.037 | 18 | −28589.34050 | 3.7551 8.0224 | 0.022 | 0.0020 |
| Our DFT code | r2scan+rvv10 | 500 | Zr4B4O12Cl4 | 15.041 | 18 | −28589.34056 | 3.7522 8.0196 | 0.026 | 0.0015 |
| Our DFT code | r2scan+rvv10 | 500 | Zr4B4O12Cl4 | 15.057 | 18 | −28589.34075 | 3.7397 8.0060 | −0.002 | 0.0019 |
| Our DFT code | r2scan+rvv10 | 500 | Zr4B4O12Cl4 | 15.054 | 18 | −28589.34071 | 3.7422 8.0089 | 0.011 | 0.0024 |
| Our DFT code | r2scan+rvv10 | 500 | Zr4B4O12Cl4 | 15.056 | 18 | −28589.34073 | 3.7407 8.0072 | 0.003 | 0.0018 |
| Our DFT code | r2scan+rvv10 | 500 | Zr4B4O12Cl4 | 15.161 | 18 | −28589.24774 | 3.6502 7.9059 | −0.057 | 0.0014 |
| Our DFT code | r2scan+rvv10 | 500 | Zr4B4O12Cl4 | 15.160 | 18 | −28589.24853 | 3.6506 7.9072 | −0.024 | 0.0010 |
| Our DFT code | r2scan+rvv10 | 500 | Zr4B4O12Cl4 | 15.157 | 18 | −28589.24859 | 3.6528 7.9096 | −0.002 | 0.0011 |
| Our DFT code | r2scan+rvv10 | 500 | Zr4B4O12Cl4 | 15.258 | 18 | −28589.13948 | 3.5691 7.7910 | −0.155 | 0.0010 |
| Our DFT code | r2scan+rvv10 | 500 | Zr4B4O12Cl4 | 15.225 | 18 | −28589.14043 | 3.5909 7.8189 | −0.038 | 0.0007 |
| Our DFT code | r2scan+rvv10 | 500 | Zr4B4O12Cl4 | 15.209 | 18 | −28589.14032 | 3.6031 7.8328 | −0.003 | 0.0018 |
| Our DFT code | r2scan+rvv10 | 500 | Zr4B4O12Cl4 | 15.206 | 18 | −28589.14024 | 3.6051 7.8352 | 0.000 | 0.0012 |
| Our DFT code | r2scan+rvv10 | 500 | Zr4B4O12Cl4 | 15.255 | 18 | −28589.01977 | 3.5922 7.7599 | −0.208 | 0.0020 |
| Our DFT code | r2scan+rvv10 | 500 | Zr4B4O12Cl4 | 15.178 | 18 | −28589.02033 | 3.6423 7.8248 | −0.008 | 0.0009 |
| Our DFT code | r2scan+rvv10 | 500 | Zr4B4O12Cl4 | 15.174 | 18 | −28589.02037 | 3.6437 7.8281 | 0.003 | 0.0009 |
| Our DFT code | r2scan+rvv10 | 500 | Zr4B4O12Cl4 | 15.142 | 18 | −28588.88936 | 3.7157 7.8205 | −0.221 | 0.0003 |
| Our DFT code | r2scan+rvv10 | 500 | Zr4B4O12Cl4 | 15.068 | 18 | −28588.88974 | 3.7650 7.8832 | −0.016 | 0.0006 |
| Our DFT code | r2scan+rvv10 | 500 | Zr4B4O12Cl4 | 15.063 | 18 | −28588.88984 | 3.7675 7.8875 | 0.005 | 0.0017 |
| Our DFT code | r2scan+rvv10 | 500 | Zr4B4O12Cl4 | 14.952 | 18 | −28588.74567 | 3.9032 7.9480 | −0.207 | 0.0018 |
| Our DFT code | r2scan+rvv10 | 500 | Zr4B4O12Cl4 | 14.894 | 18 | −28588.74570 | 3.9431 7.9983 | −0.025 | 0.0009 |
| Our DFT code | r2scan+rvv10 | 500 | Zr4B4O12Cl4 | 14.886 | 18 | −28588.74588 | 3.9479 8.0046 | 0.002 | 0.0007 |
| Our DFT code | r2scan+rvv10 | 500 | Zr4B4O12Cl4 | 14.710 | 18 | −28588.57934 | 4.1339 8.1244 | −0.176 | 0.0011 |
| Our DFT code | r2scan+rvv10 | 500 | Zr4B4O12Cl4 | 14.661 | 18 | −28588.57869 | 4.1690 8.1682 | 0.004 | 0.0007 |
| Our DFT code | r2scan+rvv10 | 500 | Zr4B4O12Cl4 | 14.664 | 18 | −28588.57913 | 4.1671 8.1656 | 0.002 | 0.0011 |
| Our DFT code | r2scan+rvv10 | 500 | Zr4B4O12Cl4 | 14.442 | 18 | −28588.37260 | 4.3935 8.3325 | −0.120 | 0.0015 |
| Our DFT code | r2scan+rvv10 | 500 | Zr4B4O12Cl4 | 14.421 | 18 | −28588.37210 | 4.4123 8.3530 | 0.004 | 0.0014 |
| Our DFT code | r2scan+rvv10 | 500 | Zr4B4O12Cl4 | 14.178 | 18 | −28588.10237 | 4.6797 8.5509 | −0.059 | 0.0010 |
| Our DFT code | r2scan+rvv10 | 500 | Zr4B4O12Cl4 | 14.192 | 18 | −28588.10493 | 4.6781 8.5412 | 0.005 | 0.0018 |
| Our DFT code | r2scan+rvv10 | 500 | Zr4B4O12Cl4 | 14.196 | 18 | −28588.10453 | 4.6771 8.5378 | −0.000 | 0.0013 |
| Our DFT code | r2scan+rvv10 | 500 | Zr4B4O12Cl4 | 13.973 | 18 | −28587.75988 | 4.9814 8.7399 | 0.022 | 0.0017 |
| Our DFT code | r2scan+rvv10 | 500 | Zr4B4O12Cl4 | 14.041 | 18 | −28587.76493 | 4.9468 8.6826 | 0.006 | 0.0010 |
| Our DFT code | r2scan+rvv10 | 500 | Zr4B4O12Cl4 | 14.050 | 18 | −28587.76412 | 4.9423 8.6739 | 0.004 | 0.0005 |
| Our DFT code | r2scan+rvv10 | 500 | Zr4B4O12Cl4 | 13.905 | 18 | −28587.34776 | 5.1832 8.8078 | 0.053 | 0.0094 |
| Our DFT code | r2scan+rvv10 | 500 | Zr4B4O12Cl4 | 13.964 | 18 | −28587.34485 | 5.1497 8.7487 | −0.016 | 0.0057 |
| Our DFT code | r2scan+rvv10 | 500 | Zr4B4O12Cl4 | 13.954 | 18 | −28587.34399 | 5.1563 8.7586 | 0.009 | 0.0100 |
| Our DFT code | r2scan+rvv10 | 500 | Zr4B4O12Cl4 | 13.858 | 18 | −28586.79712 | 5.3728 8.7985 | −0.173 | 0.0032 |
| Our DFT code | r2scan+rvv10 | 500 | Zr4B4O12Cl4 | 13.799 | 18 | −28586.79101 | 5.4146 8.8589 | 0.013 | 0.0113 |
| Our DFT code | r2scan+rvv10 | 500 | Zr4B4O12Cl4 | 13.796 | 18 | −28586.78779 | 5.4165 8.8587 | −0.016 | 0.0080 |
| Our DFT code | r2scan+rvv10 | 500 | Zr4B4O12Cl4 | 13.639 | 18 | −28586.03528 | 5.6924 8.9337 | −0.179 | 0.0046 |
| Our DFT code | r2scan+rvv10 | 500 | Zr4B4O12Cl4 | 13.581 | 18 | −28585.96547 | 5.7500 8.9739 | 0.130 | 0.0092 |
| Our DFT code | r2scan+rvv10 | 500 | Zr4B4O12Cl4 | 13.598 | 18 | −28585.96509 | 5.7346 8.9537 | 0.031 | 0.0063 |
| Our DFT code | r2scan+rvv10 | 500 | Zr4B4O12Cl4 | 13.401 | 18 | −28584.86457 | 6.0878 9.0750 | −0.034 | 0.0093 |
| Our DFT code | r2scan+rvv10 | 500 | Zr4B4O12Cl4 | 13.371 | 18 | −28585.25504 | 5.8303 9.3382 | 0.178 | 0.0100 |
| Our DFT code | r2scan+rvv10 | 500 | Zr4B4O12Cl4 | 13.375 | 18 | −28585.30419 | 5.7826 9.1720 | −1.492 | 0.0086 |
| Our DFT code | r2scan+rvv10 | 500 | Zr4B4O12Cl4 | 13.335 | 18 | −28585.29760 | 5.5628 9.2741 | 0.686 | 0.0058 |
| Our DFT code | r2scan+rvv10 | 500 | Zr4B4O12Cl4 | 13.397 | 18 | −28585.40745 | 5.3669 9.2927 | 2.093 | 0.0043 |
| Our DFT code | r2scan+rvv10 | 500 | Zr4B4O12Cl4 | 13.459 | 18 | −28585.54158 | 5.2903 9.2646 | 2.884 | 0.0032 |
| Our DFT code | r2scan+rvv10 | 500 | Zr4B4O12Cl4 | 13.561 | 18 | −28585.67579 | 5.2201 9.1978 | 3.279 | 0.0041 |
| Our DFT code | r2scan+rvv10 | 500 | Zr4B4O12Cl4 | 13.722 | 18 | −28585.79563 | 5.0945 9.0704 | 3.234 | 0.0031 |
| Our DFT code | r2scan+rvv10 | 500 | Zr4B4O12Cl4 | 13.938 | 18 | −28585.90725 | 4.9131 8.8835 | 3.005 | 0.0078 |
| Our DFT code | r2scan+rvv10 | 500 | Zr4B4O12Cl4 | 14.214 | 18 | −28586.01830 | 4.6759 8.6343 | 2.855 | 0.0068 |
| Our DFT code | r2scan+rvv10 | 500 | Zr4B4O12Cl4 | 14.548 | 18 | −28587.99310 | 4.7435 8.2896 | 1.616 | 0.0093 |
| Our DFT code | r2scan+rvv10 | 500 | Zr4B4O12Cl4 | 14.857 | 18 | −28588.13286 | 4.4598 8.0472 | 0.864 | 0.0091 |
| Our DFT code | r2scan+rvv10 | 500 | Zr4B4O12Cl4 | 15.138 | 18 | −28588.25651 | 4.2059 7.8386 | 0.276 | 0.0086 |
| Our DFT code | r2scan+rvv10 | 500 | Zr4B4O12Cl4 | 13.697 | 18 | −28586.40991 | 5.5740 8.9067 | 0.003 | 0.0050 |
| Our DFT code | r2scan+rvv10 | 500 | Zr4B4O12Cl4 | 13.499 | 18 | −28585.44844 | 5.9045 9.0060 | 0.032 | 0.0090 |
| Our DFT code | r2scan+rvv10 | 500 | Zr4B4O12Cl4 | 13.501 | 18 | −28585.41986 | 5.9091 8.9927 | 0.017 | 0.0032 |
| Our DFT code | r2scan+rvv10 | 500 | Zr4B4O12Cl4 | 13.504 | 18 | −28585.24026 | 5.9102 8.9684 | −0.505 | 0.0058 |
| Our DFT code | r2scan+rvv10 | 500 | Zr4B4O12Cl4 | 13.480 | 18 | −28585.53191 | 5.6987 9.0960 | −2.184 | 0.0061 |
| Our DFT code | r2scan+rvv10 | 500 | Zr4B4O12Cl4 | 13.441 | 18 | −28585.46005 | 5.5808 9.0255 | −3.111 | 0.0094 |
| Our DFT code | r2scan+rvv10 | 500 | Zr4B4O12Cl4 | 13.135 | 18 | −28585.39441 | 5.7212 9.3822 | 0.842 | 0.0063 |
| Our DFT code | r2scan+rvv10 | 500 | Zr4B4O12Cl4 | 13.237 | 18 | −28585.59874 | 5.5407 9.5166 | 4.370 | 0.0044 |
| Our DFT code | r2scan+rvv10 | 500 | Zr4B4O12Cl4 | 13.371 | 18 | −28585.73595 | 5.4289 9.4925 | 5.686 | 0.0107 |
| Our DFT code | r2scan+rvv10 | 500 | Zr4B4O12Cl4 | 13.554 | 18 | −28585.85239 | 5.2682 9.3666 | 5.988 | 0.0015 |
| Our DFT code | r2scan+rvv10 | 500 | Zr4B4O12Cl4 | 13.788 | 18 | −28585.97634 | 5.0622 9.1699 | 5.586 | 0.0052 |
| Our DFT code | r2scan+rvv10 | 500 | Zr4B4O12Cl4 | 14.073 | 18 | −28586.11931 | 4.8119 8.9168 | 4.678 | 0.0065 |
| Our DFT code | r2scan+rvv10 | 500 | Zr4B4O12Cl4 | 14.415 | 18 | −28586.26943 | 4.5186 8.6076 | 3.403 | 0.0121 |
| Our DFT code | r2scan+rvv10 | 500 | Zr4B4O12Cl4 | 14.814 | 18 | −28586.39478 | 4.1876 8.2459 | 2.058 | 0.0082 |
| Our DFT code | r2scan+rvv10 | 500 | Zr4B4O12Cl4 | 13.549 | 18 | −28585.71593 | 5.8199 8.9776 | 0.026 | 0.0080 |
| Our DFT code | r2scan+rvv10 | 500 | Zr4B4O12Cl4 | 13.549 | 18 | −28585.69571 | 5.8204 8.9720 | 0.026 | 0.0106 |
| Our DFT code | r2scan+rvv10 | 500 | Zr4B4O12Cl4 | 13.450 | 18 | −28585.16403 | 5.9957 9.0327 | 0.038 | 0.0080 |
| Our DFT code | r2scan+rvv10 | 500 | Zr4B4O12Cl4 | 13.445 | 18 | −28585.04510 | 6.0073 9.0365 | −0.268 | 0.0056 |
| Our DFT code | r2scan+rvv10 | 500 | Zr4B4O12Cl4 | 13.391 | 18 | −28585.39955 | 5.8105 9.2112 | −1.386 | 0.0044 |
| Our DFT code | r2scan+rvv10 | 500 | Zr4B4O12Cl4 | 13.328 | 18 | −28585.37668 | 5.7310 9.1647 | −2.237 | 0.0106 |
| Our DFT code | r2scan+rvv10 | 500 | Zr4B4O12Cl4 | 13.093 | 18 | −28585.22865 | 5.7880 9.4039 | 0.265 | 0.0079 |
| Our DFT code | r2scan+rvv10 | 500 | Zr4B4O12Cl4 | 13.134 | 18 | −28585.41726 | 5.6183 9.5953 | 4.339 | 0.0125 |
| Our DFT code | r2scan+rvv10 | 500 | Zr4B4O12Cl4 | 13.196 | 18 | −28585.55106 | 5.5600 9.6473 | 6.025 | 0.0013 |
| Our DFT code | r2scan+rvv10 | 500 | Zr4B4O12Cl4 | 13.282 | 18 | −28585.61842 | 5.5049 9.6240 | 6.816 | 0.0049 |
| Our DFT code | r2scan+rvv10 | 500 | Zr4B4O12Cl4 | 13.401 | 18 | −28585.66154 | 5.4215 9.5531 | 6.876 | 0.0032 |
| Our DFT code | r2scan+rvv10 | 500 | Zr4B4O12Cl4 | 13.561 | 18 | −28585.71464 | 5.2960 9.4261 | 6.351 | 0.0061 |
| Our DFT code | r2scan+rvv10 | 500 | Zr4B4O12Cl4 | 13.780 | 18 | −28585.79376 | 5.1234 9.2184 | 5.390 | 0.0038 |
| Our DFT code | r2scan+rvv10 | 500 | Zr4B4O12Cl4 | 14.088 | 18 | −28585.91090 | 4.8557 8.9024 | 4.267 | 0.0060 |
| Our DFT code | r2scan+rvv10 | 500 | Zr4B4O12Cl4 | 14.540 | 18 | −28586.09624 | 4.4590 8.4445 | 3.382 | 0.0082 |
